# Phonons of F1-1 in DFT: Cs6KTlZn6Au4Cl24

Calculated with VASP (r²SCAN+rVV10) and phonopy.

## The displacements

| Run | Atom | Displacement (Å) | Energy above the undisplaced cell (meV) | Restoring force over displacement (eV/Å²) | Electronic steps |
| --- | --- | --- | --- | --- | --- |
| 1 | Cl 1 | 0.0200 0.0000 0.0000 | 0.90 | 4.072 | 19 |
| 2 | Cl 1 | 0.0001 0.0200 0.0001 | 0.40 | 2.065 | 17 |
| 3 | Cl 1 | 0.0044 0.0028 0.0193 | 1.75 | 11.380 | 16 |
| 4 | Cl 2 | 0.0200 0.0000 0.0000 | 0.37 | 1.438 | 18 |
| 5 | Cl 2 | 0.0001 0.0200 0.0001 | 0.82 | 4.514 | 16 |
| 6 | Cl 2 | 0.0044 0.0028 0.0193 | 1.39 | 7.691 | 16 |
| 7 | Cl 3 | 0.0200 0.0000 0.0000 | 0.32 | 2.197 | 20 |
| 8 | Cl 3 | 0.0001 0.0200 0.0001 | 0.15 | 2.231 | 16 |
| 9 | Cl 3 | 0.0044 0.0028 0.0193 | 1.15 | 5.470 | 17 |
| 10 | Cl 4 | 0.0200 0.0000 0.0000 | 1.49 | 7.230 | 18 |
| 11 | Cl 4 | 0.0001 0.0200 0.0001 | 0.14 | 1.429 | 12 |
| 12 | Cl 4 | 0.0044 0.0028 0.0193 | 0.46 | 3.014 | 12 |
| 13 | Cl 5 | 0.0200 0.0000 0.0000 | 0.66 | 3.297 | 16 |
| 14 | Cl 5 | 0.0001 0.0200 0.0001 | −0.51 | 2.483 | 16 |
| 15 | Cl 5 | 0.0044 0.0028 0.0193 | 2.27 | 10.755 | 16 |
| 16 | Cl 6 | 0.0200 0.0000 0.0000 | 1.55 | 7.428 | 16 |
| 17 | Cl 6 | 0.0001 0.0200 0.0001 | 0.46 | 3.598 | 15 |
| 18 | Cl 6 | 0.0044 0.0028 0.0193 | 1.69 | 6.507 | 16 |
| 19 | Cl 7 | 0.0200 0.0000 0.0000 | 0.43 | 3.638 | 16 |
| 20 | Cl 7 | 0.0001 0.0200 0.0001 | 2.26 | 9.204 | 15 |
| 21 | Cl 7 | 0.0044 0.0028 0.0193 | 1.10 | 6.115 | 19 |
| 22 | Cl 8 | 0.0200 0.0000 0.0000 | 1.71 | 6.597 | 12 |
| 23 | Cl 8 | 0.0001 0.0200 0.0001 | 0.75 | 2.745 | 16 |
| 24 | Cl 8 | 0.0044 0.0028 0.0193 | 0.87 | 3.131 | 15 |
| 25 | Cl 9 | 0.0200 0.0000 0.0000 | 1.04 | 5.636 | 12 |
| 26 | Cl 9 | 0.0001 0.0200 0.0001 | 1.00 | 4.388 | 12 |
| 27 | Cl 9 | 0.0044 0.0028 0.0193 | 0.37 | 1.746 | 17 |
| 28 | Cl 10 | 0.0200 0.0000 0.0000 | 1.68 | 7.464 | 15 |
| 29 | Cl 10 | 0.0001 0.0200 0.0001 | 0.70 | 3.017 | 14 |
| 30 | Cl 10 | 0.0044 0.0028 0.0193 | 0.07 | 1.558 | 15 |
| 31 | Cl 11 | 0.0200 0.0000 0.0000 | 0.77 | 1.947 | 16 |
| 32 | Cl 11 | 0.0001 0.0200 0.0001 | 1.37 | 8.402 | 14 |
| 33 | Cl 11 | 0.0044 0.0028 0.0193 | 1.05 | 4.881 | 18 |
| 34 | Cl 12 | 0.0200 0.0000 0.0000 | 0.52 | 3.958 | 13 |
| 35 | Cl 12 | 0.0001 0.0200 0.0001 | 0.78 | 5.430 | 13 |
| 36 | Cl 12 | 0.0044 0.0028 0.0193 | 0.83 | 4.784 | 15 |
| 37 | Cl 13 | 0.0200 0.0000 0.0000 | 2.09 | 6.823 | 15 |
| 38 | Cl 13 | 0.0001 0.0200 0.0001 | 0.46 | 1.520 | 13 |
| 39 | Cl 13 | 0.0044 0.0028 0.0193 | 0.42 | 1.667 | 17 |
| 40 | Cl 14 | 0.0200 0.0000 0.0000 | 0.59 | 3.003 | 19 |
| 41 | Cl 14 | 0.0001 0.0200 0.0001 | 0.93 | 2.729 | 12 |
| 42 | Cl 14 | 0.0044 0.0028 0.0193 | 0.99 | 5.382 | 11 |
| 43 | Cl 15 | 0.0200 0.0000 0.0000 | 0.89 | 4.434 | 13 |
| 44 | Cl 15 | 0.0001 0.0200 0.0001 | 0.61 | 1.420 | 15 |
| 45 | Cl 15 | 0.0044 0.0028 0.0193 | 2.94 | 8.021 | 12 |
| 46 | Cl 16 | 0.0200 0.0000 0.0000 | 2.21 | 7.328 | 16 |
| 47 | Cl 16 | 0.0001 0.0200 0.0001 | 2.05 | 2.308 | 16 |
| 48 | Cl 16 | 0.0044 0.0028 0.0193 | 1.44 | 3.127 | 16 |
| 49 | Cl 17 | 0.0200 0.0000 0.0000 | 1.09 | 5.822 | 17 |
| 50 | Cl 17 | 0.0001 0.0200 0.0001 | 0.97 | 4.501 | 18 |
| 51 | Cl 17 | 0.0044 0.0028 0.0193 | 0.40 | 3.889 | 12 |
| 52 | Cl 18 | 0.0200 0.0000 0.0000 | 1.63 | 8.274 | 14 |
| 53 | Cl 18 | 0.0001 0.0200 0.0001 | 1.16 | 4.720 | 14 |
| 54 | Cl 18 | 0.0044 0.0028 0.0193 | 0.57 | 2.243 | 14 |
| 55 | Cl 19 | 0.0200 0.0000 0.0000 | 0.89 | 6.153 | 12 |
| 56 | Cl 19 | 0.0001 0.0200 0.0001 | 0.96 | 5.430 | 15 |
| 57 | Cl 19 | 0.0044 0.0028 0.0193 | 0.09 | 2.298 | 16 |
| 58 | Cl 20 | 0.0200 0.0000 0.0000 | 1.19 | 6.316 | 19 |
| 59 | Cl 20 | 0.0001 0.0200 0.0001 | 1.36 | 6.897 | 17 |
| 60 | Cl 20 | 0.0044 0.0028 0.0193 | 1.39 | 3.826 | 14 |
| 61 | Cl 21 | 0.0200 0.0000 0.0000 | 1.39 | 6.535 | 16 |
| 62 | Cl 21 | 0.0001 0.0200 0.0001 | 0.32 | 1.502 | 18 |
| 63 | Cl 21 | 0.0044 0.0028 0.0193 | 1.29 | 5.162 | 16 |
| 64 | Cl 22 | 0.0200 0.0000 0.0000 | 1.02 | 4.564 | 14 |
| 65 | Cl 22 | 0.0001 0.0200 0.0001 | 0.96 | 5.148 | 16 |
| 66 | Cl 22 | 0.0044 0.0028 0.0193 | 1.37 | 6.035 | 15 |
| 67 | Cl 23 | 0.0200 0.0000 0.0000 | 0.19 | 2.220 | 19 |
| 68 | Cl 23 | 0.0001 0.0200 0.0001 | 1.57 | 7.502 | 19 |
| 69 | Cl 23 | 0.0044 0.0028 0.0193 | 0.75 | 5.637 | 12 |
| 70 | Cl 24 | 0.0200 0.0000 0.0000 | 0.65 | 2.756 | 16 |
| 71 | Cl 24 | 0.0001 0.0200 0.0001 | 1.52 | 6.898 | 16 |
| 72 | Cl 24 | 0.0044 0.0028 0.0193 | 0.34 | 2.239 | 17 |
| 73 | K 25 | 0.0200 0.0000 0.0000 | 0.57 | 2.360 | 16 |
| 74 | K 25 | 0.0001 0.0200 0.0001 | 0.49 | 2.089 | 12 |
| 75 | K 25 | 0.0044 0.0028 0.0193 | 0.28 | 1.500 | 15 |
| 76 | Zn 26 | 0.0200 0.0000 0.0000 | 1.99 | 8.161 | 16 |
| 77 | Zn 26 | 0.0001 0.0200 0.0001 | 1.03 | 5.358 | 15 |
| 78 | Zn 26 | 0.0044 0.0028 0.0193 | 1.74 | 7.420 | 14 |
| 79 | Zn 27 | 0.0200 0.0000 0.0000 | 1.76 | 8.828 | 15 |
| 80 | Zn 27 | 0.0001 0.0200 0.0001 | 1.09 | 5.099 | 19 |
| 81 | Zn 27 | 0.0044 0.0028 0.0193 | 1.80 | 10.281 | 18 |
| 82 | Zn 28 | 0.0200 0.0000 0.0000 | 1.53 | 8.313 | 21 |
| 83 | Zn 28 | 0.0001 0.0200 0.0001 | 1.49 | 8.221 | 16 |
| 84 | Zn 28 | 0.0044 0.0028 0.0193 | 1.28 | 5.834 | 15 |
| 85 | Zn 29 | 0.0200 0.0000 0.0000 | 2.04 | 8.655 | 11 |
| 86 | Zn 29 | 0.0001 0.0200 0.0001 | 1.99 | 9.147 | 16 |
| 87 | Zn 29 | 0.0044 0.0028 0.0193 | 1.03 | 6.515 | 18 |
| 88 | Zn 30 | 0.0200 0.0000 0.0000 | 1.95 | 10.131 | 16 |
| 89 | Zn 30 | 0.0001 0.0200 0.0001 | 1.59 | 7.782 | 12 |
| 90 | Zn 30 | 0.0044 0.0028 0.0193 | 0.97 | 5.737 | 17 |
| 91 | Zn 31 | 0.0200 0.0000 0.0000 | 1.33 | 6.512 | 20 |
| 92 | Zn 31 | 0.0001 0.0200 0.0001 | 1.99 | 7.336 | 19 |
| 93 | Zn 31 | 0.0044 0.0028 0.0193 | 2.19 | 10.024 | 16 |
| 94 | Cs 32 | 0.0200 0.0000 0.0000 | 0.14 | 1.510 | 17 |
| 95 | Cs 32 | 0.0001 0.0200 0.0001 | 0.40 | 2.035 | 18 |
| 96 | Cs 32 | 0.0044 0.0028 0.0193 | 0.85 | 2.892 | 20 |
| 97 | Cs 33 | 0.0200 0.0000 0.0000 | 0.82 | 1.696 | 16 |
| 98 | Cs 33 | 0.0001 0.0200 0.0001 | 0.68 | 2.899 | 16 |
| 99 | Cs 33 | 0.0044 0.0028 0.0193 | 1.00 | 1.972 | 16 |
| 100 | Cs 34 | 0.0200 0.0000 0.0000 | 0.14 | 2.391 | 16 |
| 101 | Cs 34 | 0.0001 0.0200 0.0001 | 0.67 | 1.691 | 17 |
| 102 | Cs 34 | 0.0044 0.0028 0.0193 | 0.48 | 1.743 | 19 |
| 103 | Cs 35 | 0.0200 0.0000 0.0000 | 0.71 | 2.343 | 16 |
| 104 | Cs 35 | 0.0001 0.0200 0.0001 | 0.55 | 1.401 | 17 |
| 105 | Cs 35 | 0.0044 0.0028 0.0193 | 0.99 | 2.123 | 18 |
| 106 | Cs 36 | 0.0200 0.0000 0.0000 | 0.62 | 2.053 | 15 |
| 107 | Cs 36 | 0.0001 0.0200 0.0001 | 0.13 | 1.569 | 21 |
| 108 | Cs 36 | 0.0044 0.0028 0.0193 | 0.43 | 1.065 | 18 |
| 109 | Cs 37 | 0.0200 0.0000 0.0000 | −0.05 | 1.674 | 12 |
| 110 | Cs 37 | 0.0001 0.0200 0.0001 | 0.06 | 1.175 | 16 |
| 111 | Cs 37 | 0.0044 0.0028 0.0193 | 0.11 | 1.861 | 18 |
| 112 | Au 38 | 0.0200 0.0000 0.0000 | 1.11 | 5.911 | 12 |
| 113 | Au 38 | 0.0001 0.0200 0.0001 | 0.51 | 2.887 | 19 |
| 114 | Au 38 | 0.0044 0.0028 0.0193 | 3.85 | 19.354 | 18 |
| 115 | Au 39 | 0.0200 0.0000 0.0000 | 2.94 | 13.320 | 16 |
| 116 | Au 39 | 0.0001 0.0200 0.0001 | 0.91 | 6.505 | 19 |
| 117 | Au 39 | 0.0044 0.0028 0.0193 | 0.97 | 2.839 | 13 |
| 118 | Au 40 | 0.0200 0.0000 0.0000 | 0.33 | 2.271 | 13 |
| 119 | Au 40 | 0.0001 0.0200 0.0001 | 2.16 | 13.229 | 19 |
| 120 | Au 40 | 0.0044 0.0028 0.0193 | 1.49 | 6.802 | 19 |
| 121 | Au 41 | 0.0200 0.0000 0.0000 | 2.41 | 12.213 | 16 |
| 122 | Au 41 | 0.0001 0.0200 0.0001 | 0.06 | 2.573 | 12 |
| 123 | Au 41 | 0.0044 0.0028 0.0193 | 0.03 | 5.869 | 12 |
| 124 | Tl 42 | 0.0200 0.0000 0.0000 | 0.15 | 1.756 | 15 |
| 125 | Tl 42 | 0.0001 0.0200 0.0001 | 1.17 | 1.696 | 19 |
| 126 | Tl 42 | 0.0044 0.0028 0.0193 | −0.41 | 1.642 | 15 |
| 127 | Cl 1 | −0.0200 −0.0000 −0.0000 | 0.85 | 4.049 | 17 |
| 128 | Cl 1 | −0.0001 −0.0200 −0.0001 | 0.52 | 1.991 | 15 |
| 129 | Cl 1 | −0.0044 −0.0028 −0.0193 | 2.70 | 10.311 | 17 |
| 130 | Cl 2 | −0.0200 −0.0000 −0.0000 | 0.30 | 1.387 | 12 |
| 131 | Cl 2 | −0.0001 −0.0200 −0.0001 | 1.06 | 4.365 | 15 |
| 132 | Cl 2 | −0.0044 −0.0028 −0.0193 | 1.71 | 7.258 | 15 |
| 133 | Cl 3 | −0.0200 −0.0000 −0.0000 | 0.67 | 2.122 | 17 |
| 134 | Cl 3 | −0.0001 −0.0200 −0.0001 | 0.84 | 2.178 | 19 |
| 135 | Cl 3 | −0.0044 −0.0028 −0.0193 | 1.25 | 5.914 | 15 |
| 136 | Cl 4 | −0.0200 −0.0000 −0.0000 | 1.45 | 6.894 | 16 |
| 137 | Cl 4 | −0.0001 −0.0200 −0.0001 | 0.43 | 1.365 | 13 |
| 138 | Cl 4 | −0.0044 −0.0028 −0.0193 | 0.74 | 2.997 | 18 |
| 139 | Cl 5 | −0.0200 −0.0000 −0.0000 | 0.79 | 3.294 | 14 |
| 140 | Cl 5 | −0.0001 −0.0200 −0.0001 | 1.63 | 2.513 | 15 |
| 141 | Cl 5 | −0.0044 −0.0028 −0.0193 | 2.35 | 11.726 | 13 |
| 142 | Cl 6 | −0.0200 −0.0000 −0.0000 | 1.42 | 6.847 | 16 |
| 143 | Cl 6 | −0.0001 −0.0200 −0.0001 | 1.07 | 3.515 | 16 |
| 144 | Cl 6 | −0.0044 −0.0028 −0.0193 | 1.11 | 6.943 | 16 |
| 145 | Cl 7 | −0.0200 −0.0000 −0.0000 | 1.13 | 3.637 | 16 |
| 146 | Cl 7 | −0.0001 −0.0200 −0.0001 | 1.52 | 9.433 | 11 |
| 147 | Cl 7 | −0.0044 −0.0028 −0.0193 | 1.40 | 5.833 | 16 |
| 148 | Cl 8 | −0.0200 −0.0000 −0.0000 | 1.16 | 7.061 | 14 |
| 149 | Cl 8 | −0.0001 −0.0200 −0.0001 | 0.46 | 2.733 | 12 |
| 150 | Cl 8 | −0.0044 −0.0028 −0.0193 | 0.50 | 3.084 | 12 |
| 151 | Cl 9 | −0.0200 −0.0000 −0.0000 | 1.15 | 5.368 | 16 |
| 152 | Cl 9 | −0.0001 −0.0200 −0.0001 | 0.74 | 4.582 | 15 |
| 153 | Cl 9 | −0.0044 −0.0028 −0.0193 | 0.42 | 1.629 | 17 |
| 154 | Cl 10 | −0.0200 −0.0000 −0.0000 | 1.54 | 8.015 | 13 |
| 155 | Cl 10 | −0.0001 −0.0200 −0.0001 | 0.60 | 3.009 | 16 |
| 156 | Cl 10 | −0.0044 −0.0028 −0.0193 | 0.68 | 1.526 | 14 |
| 157 | Cl 11 | −0.0200 −0.0000 −0.0000 | 0.10 | 1.909 | 14 |
| 158 | Cl 11 | −0.0001 −0.0200 −0.0001 | 2.03 | 7.964 | 20 |
| 159 | Cl 11 | −0.0044 −0.0028 −0.0193 | 0.99 | 4.831 | 15 |
| 160 | Cl 12 | −0.0200 −0.0000 −0.0000 | 1.05 | 3.850 | 12 |
| 161 | Cl 12 | −0.0001 −0.0200 −0.0001 | 1.55 | 5.610 | 14 |
| 162 | Cl 12 | −0.0044 −0.0028 −0.0193 | 1.21 | 4.919 | 16 |
| 163 | Cl 13 | −0.0200 −0.0000 −0.0000 | 0.86 | 7.431 | 19 |
| 164 | Cl 13 | −0.0001 −0.0200 −0.0001 | 0.27 | 1.543 | 19 |
| 165 | Cl 13 | −0.0044 −0.0028 −0.0193 | 0.38 | 1.718 | 16 |
| 166 | Cl 14 | −0.0200 −0.0000 −0.0000 | 0.74 | 2.930 | 16 |
| 167 | Cl 14 | −0.0001 −0.0200 −0.0001 | 0.14 | 2.732 | 17 |
| 168 | Cl 14 | −0.0044 −0.0028 −0.0193 | 1.38 | 5.850 | 16 |
| 169 | Cl 15 | −0.0200 −0.0000 −0.0000 | 0.99 | 4.311 | 19 |
| 170 | Cl 15 | −0.0001 −0.0200 −0.0001 | 0.05 | 1.410 | 17 |
| 171 | Cl 15 | −0.0044 −0.0028 −0.0193 | 0.14 | 7.493 | 15 |
| 172 | Cl 16 | −0.0200 −0.0000 −0.0000 | 0.84 | 7.793 | 12 |
| 173 | Cl 16 | −0.0001 −0.0200 −0.0001 | −1.05 | 2.231 | 16 |
| 174 | Cl 16 | −0.0044 −0.0028 −0.0193 | −0.08 | 3.092 | 14 |
| 175 | Cl 17 | −0.0200 −0.0000 −0.0000 | 1.33 | 5.712 | 16 |
| 176 | Cl 17 | −0.0001 −0.0200 −0.0001 | 0.99 | 4.653 | 16 |
| 177 | Cl 17 | −0.0044 −0.0028 −0.0193 | 1.16 | 3.853 | 18 |
| 178 | Cl 18 | −0.0200 −0.0000 −0.0000 | 1.90 | 8.813 | 18 |
| 179 | Cl 18 | −0.0001 −0.0200 −0.0001 | 0.87 | 4.926 | 15 |
| 180 | Cl 18 | −0.0044 −0.0028 −0.0193 | 0.43 | 2.178 | 16 |
| 181 | Cl 19 | −0.0200 −0.0000 −0.0000 | 1.49 | 6.445 | 12 |
| 182 | Cl 19 | −0.0001 −0.0200 −0.0001 | 1.26 | 5.123 | 17 |
| 183 | Cl 19 | −0.0044 −0.0028 −0.0193 | 0.95 | 2.405 | 21 |
| 184 | Cl 20 | −0.0200 −0.0000 −0.0000 | 1.36 | 5.897 | 15 |
| 185 | Cl 20 | −0.0001 −0.0200 −0.0001 | 1.37 | 6.334 | 18 |
| 186 | Cl 20 | −0.0044 −0.0028 −0.0193 | 0.28 | 4.011 | 14 |
| 187 | Cl 21 | −0.0200 −0.0000 −0.0000 | 1.42 | 6.952 | 17 |
| 188 | Cl 21 | −0.0001 −0.0200 −0.0001 | 0.42 | 1.539 | 15 |
| 189 | Cl 21 | −0.0044 −0.0028 −0.0193 | 0.96 | 5.629 | 16 |
| 190 | Cl 22 | −0.0200 −0.0000 −0.0000 | 0.93 | 4.606 | 15 |
| 191 | Cl 22 | −0.0001 −0.0200 −0.0001 | 1.17 | 4.933 | 16 |
| 192 | Cl 22 | −0.0044 −0.0028 −0.0193 | 1.02 | 5.905 | 12 |
| 193 | Cl 23 | −0.0200 −0.0000 −0.0000 | 0.82 | 2.155 | 12 |
| 194 | Cl 23 | −0.0001 −0.0200 −0.0001 | 1.63 | 7.945 | 14 |
| 195 | Cl 23 | −0.0044 −0.0028 −0.0193 | 1.44 | 5.383 | 16 |
| 196 | Cl 24 | −0.0200 −0.0000 −0.0000 | 0.54 | 2.707 | 16 |
| 197 | Cl 24 | −0.0001 −0.0200 −0.0001 | 1.45 | 7.327 | 16 |
| 198 | Cl 24 | −0.0044 −0.0028 −0.0193 | 0.71 | 2.413 | 14 |
| 199 | K 25 | −0.0200 −0.0000 −0.0000 | 0.47 | 2.269 | 15 |
| 200 | K 25 | −0.0001 −0.0200 −0.0001 | 0.30 | 2.071 | 15 |
| 201 | K 25 | −0.0044 −0.0028 −0.0193 | 0.44 | 1.529 | 17 |
| 202 | Zn 26 | −0.0200 −0.0000 −0.0000 | 1.48 | 9.046 | 21 |
| 203 | Zn 26 | −0.0001 −0.0200 −0.0001 | 1.14 | 5.536 | 19 |
| 204 | Zn 26 | −0.0044 −0.0028 −0.0193 | 1.46 | 7.732 | 15 |
| 205 | Zn 27 | −0.0200 −0.0000 −0.0000 | 1.75 | 7.792 | 15 |
| 206 | Zn 27 | −0.0001 −0.0200 −0.0001 | 1.11 | 4.642 | 15 |
| 207 | Zn 27 | −0.0044 −0.0028 −0.0193 | 2.43 | 10.082 | 17 |
| 208 | Zn 28 | −0.0200 −0.0000 −0.0000 | 1.85 | 8.457 | 18 |
| 209 | Zn 28 | −0.0001 −0.0200 −0.0001 | 1.69 | 7.676 | 13 |
| 210 | Zn 28 | −0.0044 −0.0028 −0.0193 | 1.28 | 7.252 | 12 |
| 211 | Zn 29 | −0.0200 −0.0000 −0.0000 | 1.66 | 8.447 | 19 |
| 212 | Zn 29 | −0.0001 −0.0200 −0.0001 | 1.61 | 8.445 | 20 |
| 213 | Zn 29 | −0.0044 −0.0028 −0.0193 | 1.23 | 4.464 | 12 |
| 214 | Zn 30 | −0.0200 −0.0000 −0.0000 | 2.10 | 9.208 | 12 |
| 215 | Zn 30 | −0.0001 −0.0200 −0.0001 | 1.84 | 8.843 | 15 |
| 216 | Zn 30 | −0.0044 −0.0028 −0.0193 | 1.11 | 4.060 | 16 |
| 217 | Zn 31 | −0.0200 −0.0000 −0.0000 | 1.40 | 6.060 | 16 |
| 218 | Zn 31 | −0.0001 −0.0200 −0.0001 | 1.32 | 8.447 | 16 |
| 219 | Zn 31 | −0.0044 −0.0028 −0.0193 | 1.96 | 10.187 | 11 |
| 220 | Cs 32 | −0.0200 −0.0000 −0.0000 | 0.56 | 1.483 | 20 |
| 221 | Cs 32 | −0.0001 −0.0200 −0.0001 | 0.54 | 2.078 | 14 |
| 222 | Cs 32 | −0.0044 −0.0028 −0.0193 | 0.42 | 2.905 | 17 |
| 223 | Cs 33 | −0.0200 −0.0000 −0.0000 | −0.03 | 1.724 | 17 |
| 224 | Cs 33 | −0.0001 −0.0200 −0.0001 | 0.59 | 2.840 | 18 |
| 225 | Cs 33 | −0.0044 −0.0028 −0.0193 | −0.11 | 1.900 | 17 |
| 226 | Cs 34 | −0.0200 −0.0000 −0.0000 | 0.93 | 2.363 | 18 |
| 227 | Cs 34 | −0.0001 −0.0200 −0.0001 | 0.14 | 1.773 | 16 |
| 228 | Cs 34 | −0.0044 −0.0028 −0.0193 | 0.32 | 1.664 | 15 |
| 229 | Cs 35 | −0.0200 −0.0000 −0.0000 | 0.32 | 2.342 | 16 |
| 230 | Cs 35 | −0.0001 −0.0200 −0.0001 | 0.13 | 1.440 | 16 |
| 231 | Cs 35 | −0.0044 −0.0028 −0.0193 | −0.15 | 2.174 | 12 |
| 232 | Cs 36 | −0.0200 −0.0000 −0.0000 | 0.31 | 2.037 | 15 |
| 233 | Cs 36 | −0.0001 −0.0200 −0.0001 | 0.60 | 1.520 | 15 |
| 234 | Cs 36 | −0.0044 −0.0028 −0.0193 | 0.13 | 1.119 | 16 |
| 235 | Cs 37 | −0.0200 −0.0000 −0.0000 | 0.71 | 1.638 | 16 |
| 236 | Cs 37 | −0.0001 −0.0200 −0.0001 | 0.52 | 1.095 | 19 |
| 237 | Cs 37 | −0.0044 −0.0028 −0.0193 | 0.76 | 1.877 | 15 |
| 238 | Au 38 | −0.0200 −0.0000 −0.0000 | 1.27 | 5.724 | 17 |
| 239 | Au 38 | −0.0001 −0.0200 −0.0001 | 0.75 | 2.789 | 19 |
| 240 | Au 38 | −0.0044 −0.0028 −0.0193 | 3.99 | 19.300 | 18 |
| 241 | Au 39 | −0.0200 −0.0000 −0.0000 | 2.52 | 13.410 | 16 |
| 242 | Au 39 | −0.0001 −0.0200 −0.0001 | 1.75 | 6.283 | 16 |
| 243 | Au 39 | −0.0044 −0.0028 −0.0193 | 0.30 | 3.103 | 15 |
| 244 | Au 40 | −0.0200 −0.0000 −0.0000 | 0.72 | 2.518 | 12 |
| 245 | Au 40 | −0.0001 −0.0200 −0.0001 | 3.09 | 13.212 | 12 |
| 246 | Au 40 | −0.0044 −0.0028 −0.0193 | 1.39 | 6.857 | 17 |
| 247 | Au 41 | −0.0200 −0.0000 −0.0000 | 2.54 | 11.812 | 17 |
| 248 | Au 41 | −0.0001 −0.0200 −0.0001 | 0.95 | 2.427 | 15 |
| 249 | Au 41 | −0.0044 −0.0028 −0.0193 | 2.34 | 5.484 | 16 |
| 250 | Tl 42 | −0.0200 −0.0000 −0.0000 | 0.66 | 1.718 | 19 |
| 251 | Tl 42 | −0.0001 −0.0200 −0.0001 | −0.42 | 1.550 | 16 |
| 252 | Tl 42 | −0.0044 −0.0028 −0.0193 | 1.09 | 1.621 | 13 |

## The run that the report quotes

```
DAV:  12    -0.668302080846E+03    0.24503E-04   -0.26704E-05   728   0.393E-02    0.109E-01
DAV:  13    -0.668301987749E+03    0.93098E-04   -0.99204E-05   800   0.138E-01    0.623E-02
DAV:  14    -0.668301964641E+03    0.23108E-04   -0.22485E-04   848   0.114E-01    0.222E-02
DAV:  15    -0.668301969250E+03   -0.46091E-05   -0.22756E-05   640   0.323E-02    0.210E-02
DAV:  16    -0.668301967129E+03    0.21208E-05   -0.47388E-06   456   0.452E-02    0.147E-02
DAV:  17    -0.668301964544E+03    0.25846E-05   -0.75394E-06   472   0.359E-02    0.635E-03
DAV:  18    -0.668301965525E+03   -0.98094E-06   -0.12209E-05   496   0.158E-02
   1 F= -.66830197E+03 E0= -.66830197E+03  d E =-.213968E-67
```

```
  FREE ENERGIE OF THE ION-ELECTRON SYSTEM (eV)
  ---------------------------------------------------
  free  energy   TOTEN  =      -668.30196553 eV

  energy  without entropy=     -668.30196553  energy(sigma->0) =     -668.30196553
 POSITION                                       TOTAL-FORCE (eV/Angst)
 -----------------------------------------------------------------------------------
      9.19563      7.84466     10.10550        -0.086207      0.012652     -0.158712
      3.72929      7.75913      6.18511        -0.003954      0.002463      0.003884
      3.62434      8.27463      9.89933         0.006857      0.014187      0.002763
     11.72146      3.13126     10.52952        -0.006079      0.005204      0.006590
      8.10590      5.70092      0.63461        -0.077722      0.054361     -0.184905
      5.54033      7.82046      2.48010        -0.000287      0.013883     -0.010961
      6.73923      8.61653     12.85112         0.013715     -0.023717      0.003093
      9.65472     10.97099     12.67462        -0.009877     -0.006494     -0.010256
      4.64985      5.01632     12.36608        -0.004541     -0.005901      0.002809
      8.11820      4.39381     11.25047         0.001279      0.001271      0.013166
      4.66859      3.14283      1.99178        -0.016692      0.018395      0.000351
      3.24394      0.27783      0.43181         0.010772      0.020457      0.008513
      1.92039      3.74401      5.07063        -0.025671     -0.002328      0.007270
      8.24038      4.02378      7.14789         0.000457     -0.020317      0.018887
      8.19835      3.71327      3.46040        -0.000264     -0.012377     -0.077719
      1.85310      7.02528      2.47052        -0.033027     -0.076150     -0.020529
      5.95618      1.13263      4.69894         0.001998      0.004378      0.012908
      9.38990      0.50505      2.06607         0.004992     -0.007448     -0.003019
      9.46681     10.56515      5.91333         0.020749      0.005667      0.020045
      7.88395      7.31208      5.47367         0.006764     -0.005528     -0.031580
      6.59993      9.22294      7.98942         0.004638      0.001411     -0.002321
      5.67882      1.81550     10.53449         0.001033     -0.002505     -0.007866
      3.37261      1.43046      7.54216         0.010959      0.002320      0.004990
      4.82365      4.72491      8.37566        -0.000107      0.004128      0.006772
      6.32064      6.71522     10.20342        -0.005168     -0.008433      0.007425
      4.88113      8.32764      0.34802        -0.014399      0.000503     -0.004085
      9.23630      3.15599      5.35025         0.002711      0.001642      0.013378
      4.04241      2.84385      9.25919         0.007249      0.007540     -0.005801
      7.39701      9.54979      5.80003        -0.010285     -0.005661      0.012106
      6.26082      3.50697     12.07026         0.007341     -0.000756      0.012009
      4.27367      9.06334      7.91268         0.001669     -0.022501     -0.006595
      9.05186      1.47973      9.29486         0.009668      0.006320     -0.014424
      7.47375      2.43480      0.07691        -0.020787      0.003440     -0.022647
      3.50663     10.17719     12.87804         0.016038     -0.017071     -0.004085
      2.85597     10.16567      3.95708        -0.010216     -0.010807     -0.023725
     11.05253      5.82168      8.12598        -0.006775      0.011067     -0.010282
      5.34502      4.78602      4.98275         0.016853      0.011842      0.009043
     10.17158      7.69716     12.14886         0.172547     -0.003865      0.363998
      7.58019      8.97540      2.41874        -0.011257      0.021783     -0.018497
      4.22456      4.88112      0.60245         0.011631      0.025708     -0.008501
      9.54859      7.20198      3.87514         0.004112      0.019305      0.055225
      1.32036      4.08221      1.91136         0.009282     -0.038069      0.041287
 -----------------------------------------------------------------------------------
    total drift:                                0.004385     -0.004849      0.009946
```
